# A search for the whole electrode reaction for S1: MnSnN6O18

Its self-consistent runs, the preliminary ones and those for corrections included. Energies and band edges depend on the cutoff and k-points, and different programs and functionals share no zero
| Program | Functional | Cutoff (eV) | Cell | Å³/atom | k-points | Energy (eV) | Pressure (GPa) | Largest force (eV/Å) |
| --- | --- | --- | --- | --- | --- | --- | --- | --- |
| VASP | r2scan+rvv10 (spin) | 500 | O8 | 12.975 | 12 | −45.84282 |  | 0.6843 |
| VASP | r2scan+rvv10 (spin) | 600 | O8 | 16.454 | 12 | −46.56325 | 0.070 | 0.0352 |
| VASP | r2scan+rvv10 (spin) | 600 | O8 | 16.393 | 9 | −46.56359 | 0.007 | 0.0042 |
| VASP | r2scan+rvv10 | 500 | O8 | 16.393 | 9 | −40.87265 |  | 0.2181 |
| VASP | r2scan+rvv10 (spin) | 500 | O8 | 16.393 | 9 | −46.54343 |  | 0.1065 |
| VASP | r2scan+rvv10 (spin) | 500 | O8 | 16.393 | 9 | −46.54144 |  | 0.0978 |
| VASP | r2scan+rvv10 (spin) | 500 | O16 | 16.393 | 9 | −93.06973 |  | 0.0946 |
| VASP | r2scan+rvv10 (spin) | 500 | O16 | 16.393 | 10 | −93.08538 |  | 0.0902 |
| VASP | r2scan+rvv10 (spin) | 600 | O8 | 16.393 | 26 | −46.56325 | −0.108 | 0.0045 |
| VASP | r2scan+rvv10 (spin) | 500 | O8 | 12.975 | 24 | −45.84319 |  | 0.6848 |
| VASP | r2scan+rvv10 (spin) | 500 | O8 | 12.975 | 24 | −46.15198 |  | 0.6853 |
| VASP | r2scan+rvv10 (spin) | 500 | O16 | 12.975 | 22 | −92.15458 |  | 0.7489 |
| VASP | r2scan+rvv10 (spin) | 500 | N6O12 | 13.943 | 4 | −126.93005 |  | 0.2889 |
| VASP | r2scan+rvv10 | 600 | N6O12 | 12.153 | 4 | −127.19616 | 0.095 | 0.0228 |
| VASP | r2scan+rvv10 | 600 | N6O12 | 12.153 | 11 | −127.19592 | −0.113 | 0.0236 |
| VASP | r2scan+rvv10 (spin) | 500 | Sn4Mn4O16 | 10.534 | 8 | −302.06199 |  | 0.0970 |
| VASP | r2scan+rvv10 (spin) | 600 | Sn4Mn4O16 | 10.446 | 8 | −302.14793 | 0.064 | 0.0059 |
| VASP | r2scan+rvv10 | 500 | Sn4Mn4O16 | 10.446 | 8 | −293.01881 |  | 0.5461 |
| VASP | r2scan+rvv10 (spin) | 500 | Sn4Mn4O16 | 10.446 | 8 | −302.07310 |  | 0.0176 |
| VASP | r2scan+rvv10 (spin) | 500 | Sn4Mn4O16 | 10.446 | 8 | −302.02545 |  | 0.0531 |
| VASP | r2scan+rvv10 (spin) | 500 | Sn4Mn4O16 | 10.446 | 8 | −302.06970 |  | 0.0252 |
| VASP | r2scan+rvv10 (spin) | 600 | Sn4Mn4O16 | 10.446 | 24 | −302.15066 | 0.057 | 0.0071 |
| VASP | r2scan+rvv10 (spin) | 500 | Mn2O4 | 9.216 | 24 | −67.52365 |  | 0.0808 |
| VASP | r2scan+rvv10 (spin) | 600 | Mn2O4 | 9.145 | 24 | −67.55967 | 0.190 | 0.0027 |
| VASP | r2scan+rvv10 (spin) | 600 | Mn2O4 | 9.145 | 84 | −67.56318 | 0.190 | 0.0009 |
| VASP | r2scan+rvv10 | 500 | Mn2O4 | 9.145 | 36 | −64.30268 |  | 0.3755 |
| VASP | r2scan+rvv10 (spin) | 500 | Mn2O4 | 9.145 | 36 | −67.52875 |  | 0.0042 |
| VASP | r2scan+rvv10 (spin) | 500 | Mn2O4 | 9.145 | 36 | −67.63208 |  | 0.0850 |
| VASP | r2scan+rvv10 (spin) | 500 | Mn4O8 | 9.145 | 20 | −135.22789 |  | 0.2880 |
| VASP | r2scan+rvv10 (spin) | 500 | Mn2O4 | 9.145 | 40 | −67.52808 |  | 0.0040 |
| VASP | r2scan+rvv10 (spin) | 500 | Mn4O8 | 9.145 | 30 | −135.19733 |  | 0.1274 |
| VASP | r2scan+rvv10 (spin) | 500 | Mn2O4 | 9.145 | 39 | −67.52843 |  | 0.0041 |
| VASP | r2scan+rvv10 (spin) | 500 | Mn4O8 | 9.145 | 26 | −135.25944 |  | 0.0904 |
| VASP | r2scan+rvv10 (spin) | 500 | Mn4O8 | 9.145 | 36 | −135.24292 |  | 0.0984 |
| VASP | r2scan+rvv10 (spin) | 500 | Mn2O4 | 9.145 | 46 | −67.52791 |  | 0.0040 |
| VASP | r2scan+rvv10 (spin) | 600 | Mn4O8 | 9.107 | 8 | −135.30203 | 0.198 | 0.0148 |
| VASP | r2scan+rvv10 (spin) | 600 | Mn2O4 | 9.145 | 84 | −67.66625 | −1.633 | 0.0807 |
| VASP | r2scan+rvv10 (spin) | 500 | Sn4N16O48 | 13.207 | 5 | −551.78454 |  | 0.3441 |
| VASP | r2scan+rvv10 | 600 | Sn4N16O48 | 12.518 | 3 | −552.18328 | −0.004 | 0.0174 |
| VASP | r2scan+rvv10 | 600 | Sn4N16O48 | 12.518 | 15 | −552.18338 | −0.157 | 0.0182 |
| VASP | r2scan+rvv10 (spin) | 500 | Li6N2 | 8.394 | 12 | −45.98804 |  | 0.0185 |
| VASP | r2scan+rvv10 | 600 | Li6N2 | 8.404 | 10 | −46.01380 | 0.009 | 0.0023 |
| VASP | r2scan+rvv10 | 600 | Li6N2 | 8.404 | 36 | −46.01555 | 0.013 | 0.0033 |
| VASP | r2scan+rvv10 (spin) | 500 | Li2O1 | 7.961 | 16 | −19.90133 |  | 0.0000 |
| VASP | r2scan+rvv10 | 600 | Li2O1 | 7.968 | 10 | −19.90801 | 0.002 | 0.0000 |
| VASP | r2scan+rvv10 | 600 | Li2O1 | 7.968 | 35 | −19.90823 | 0.003 | 0.0000 |
| VASP | r2scan+rvv10 (spin) | 500 | Li30Sn8 | 18.597 | 3 | −331.44023 |  | 0.0499 |
| VASP | r2scan+rvv10 | 600 | Li30Sn8 | 18.611 | 4 | −331.71200 | 0.066 | 0.0054 |
| VASP | r2scan+rvv10 | 600 | Li30Sn8 | 18.611 | 8 | −331.67468 | −0.028 | 0.0121 |
| VASP | r2scan+rvv10 (spin) | 500 | Li14Mn2N8 | 8.885 | 8 | −177.44948 |  | 0.1102 |
| VASP | r2scan+rvv10 (spin) | 600 | Li14Mn2N8 | 8.868 | 8 | −177.54246 | −0.010 | 0.0068 |
| VASP | r2scan+rvv10 (spin) | 600 | Li14Mn2N8 | 8.868 | 24 | −177.54252 | −0.018 | 0.0233 |
| VASP | r2scan+rvv10 | 500 | Li14Mn2N8 | 8.868 | 12 | −175.48654 |  | 0.1273 |
| VASP | r2scan+rvv10 (spin) | 500 | Li14Mn2N8 | 8.868 | 12 | −177.44841 |  | 0.0089 |
| VASP | r2scan+rvv10 (spin) | 500 | Li14Mn2N8 | 8.868 | 12 | −177.44743 |  | 0.0084 |
| VASP | r2scan+rvv10 (spin) | 600 | Li14Mn2N8 | 8.868 | 24 | −177.54257 | −0.018 | 0.0233 |
